# Tests for magnetic moments: Tl4Bi3Sb13

Tl4Bi3Sb13 is treated as an alloy, with no charges.

Our DFT code, spin-polarised r²SCAN, polymorph F3 (state F3-424), seeded moments: parallel (some lines and columns)
Crystal: 40 atoms, lattice volume = 1265.533 Å³
Starting moments: Σ|m| = 40 μB on 40 of 40 sites
SCF iter   1: F=-335108.995668 eV  dr2=3.01e0  M=2.678 μB ∫|m|=2.750 μB
SCF iter   2: F=-335109.528828 eV  dr2=1.81e0  M=2.197 μB ∫|m|=2.316 μB
SCF iter   9: F=-335110.190540 eV  dr2=1.00e-4  M=0.092 μB ∫|m|=0.181 μB
SCF iter  17: F=-335110.191298 eV  dr2=2.81e-10  M=-0.000 μB ∫|m|=0.000 μB
SCF converged after 17 iterations
Magnetization: -0.0000 μB (292.0000 up, 292.0000 down)
Absolute magnetization: 0.0005 μB (∫|ρ↑−ρ↓|, with the PAW one-centre terms)
E sigma→0 (E₀):  -335110.164277 eV

Our DFT code, spin-polarised r²SCAN, polymorph F3 (state F3-424), seeded moments: opposed 1 (some lines and columns)
Crystal: 40 atoms, lattice volume = 1265.533 Å³
Starting moments: Σ|m| = 40 μB on 40 of 40 sites
SCF iter   1: F=-335108.924367 eV  dr2=3.05e0  M=-0.018 μB ∫|m|=4.481 μB
SCF iter   2: F=-335109.494278 eV  dr2=1.75e0  M=-0.016 μB ∫|m|=4.046 μB
SCF iter   9: F=-335110.188266 eV  dr2=1.19e-5  M=-0.008 μB ∫|m|=0.465 μB
SCF iter  16: F=-335110.191298 eV  dr2=4.78e-10  M=0.000 μB ∫|m|=0.000 μB
SCF converged after 16 iterations
Magnetization: 0.0000 μB (292.0000 up, 292.0000 down)
Absolute magnetization: 0.0004 μB (∫|ρ↑−ρ↓|, with the PAW one-centre terms)
E sigma→0 (E₀):  -335110.164277 eV

Our DFT code, spin-polarised r²SCAN, polymorph F3 (state F3-424), seeded moments: opposed 2 (some lines and columns)
Crystal: 40 atoms, lattice volume = 1265.533 Å³
Starting moments: Σ|m| = 40 μB on 40 of 40 sites
SCF iter   1: F=-335108.937416 eV  dr2=3.05e0  M=0.093 μB ∫|m|=4.042 μB
SCF iter   2: F=-335109.509126 eV  dr2=1.75e0  M=0.088 μB ∫|m|=3.593 μB
SCF iter   9: F=-335110.188789 eV  dr2=3.07e-5  M=0.022 μB ∫|m|=0.343 μB
SCF iter  17: F=-335110.191298 eV  dr2=3.16e-10  M=0.000 μB ∫|m|=0.000 μB
SCF converged after 17 iterations
Magnetization: 0.0000 μB (292.0000 up, 292.0000 down)
Absolute magnetization: 0.0003 μB (∫|ρ↑−ρ↓|, with the PAW one-centre terms)
E sigma→0 (E₀):  -335110.164277 eV

Fixed total moments in r²SCAN, polymorph F3 (state F3-424)
M (μB a cell)  E (eV)         above M = 0 (meV a cell)
1.0            -335110.12485  39.43
2.0            -335110.02472  139.56
4.0            -335109.69159  472.69
8.0            -335108.32865  1835.62
16.0           -335103.61809  6546.19

Our DFT code, spin-polarised r²SCAN, polymorph S6, seeded moments: parallel (some lines and columns)
Crystal: 40 atoms, lattice volume = 1249.700 Å³
Starting moments: Σ|m| = 40 μB on 40 of 40 sites
SCF iter   1: F=-335110.577045 eV  dr2=2.55e0  M=1.756 μB ∫|m|=1.973 μB
SCF iter   2: F=-335111.064444 eV  dr2=1.49e0  M=1.392 μB ∫|m|=1.642 μB
SCF iter   9: F=-335111.522353 eV  dr2=2.23e-5  M=0.070 μB ∫|m|=0.138 μB
SCF iter  17: F=-335111.522821 eV  dr2=9.86e-11  M=-0.000 μB ∫|m|=0.000 μB
SCF converged after 17 iterations
Magnetization: -0.0000 μB (292.0000 up, 292.0000 down)
Absolute magnetization: 0.0003 μB (∫|ρ↑−ρ↓|, with the PAW one-centre terms)
E sigma→0 (E₀):  -335111.497659 eV

Our DFT code, spin-polarised r²SCAN, polymorph S6, seeded moments: opposed 1 (some lines and columns)
Crystal: 40 atoms, lattice volume = 1249.700 Å³
Starting moments: Σ|m| = 40 μB on 40 of 40 sites
SCF iter   1: F=-335110.541864 eV  dr2=2.43e0  M=0.008 μB ∫|m|=4.555 μB
SCF iter   2: F=-335110.968569 eV  dr2=1.43e0  M=-0.009 μB ∫|m|=4.152 μB
SCF iter   9: F=-335111.518017 eV  dr2=9.55e-6  M=-0.011 μB ∫|m|=0.644 μB
SCF iter  16: F=-335111.522821 eV  dr2=7.34e-10  M=0.000 μB ∫|m|=0.001 μB
SCF converged after 16 iterations
Magnetization: 0.0000 μB (292.0000 up, 292.0000 down)
Absolute magnetization: 0.0006 μB (∫|ρ↑−ρ↓|, with the PAW one-centre terms)
E sigma→0 (E₀):  -335111.497659 eV

Our DFT code, spin-polarised r²SCAN, polymorph S6, seeded moments: opposed 2 (some lines and columns)
Crystal: 40 atoms, lattice volume = 1249.700 Å³
Starting moments: Σ|m| = 40 μB on 40 of 40 sites
SCF iter   1: F=-335110.545939 eV  dr2=2.43e0  M=0.050 μB ∫|m|=3.898 μB
SCF iter   2: F=-335110.982292 eV  dr2=1.44e0  M=0.057 μB ∫|m|=3.432 μB
SCF iter   9: F=-335111.520076 eV  dr2=1.10e-5  M=0.009 μB ∫|m|=0.395 μB
SCF iter  16: F=-335111.522821 eV  dr2=3.61e-10  M=-0.000 μB ∫|m|=0.000 μB
SCF converged after 16 iterations
Magnetization: -0.0000 μB (292.0000 up, 292.0000 down)
Absolute magnetization: 0.0004 μB (∫|ρ↑−ρ↓|, with the PAW one-centre terms)
E sigma→0 (E₀):  -335111.497659 eV

Fixed total moments in r²SCAN, polymorph S6
M (μB a cell)  E (eV)         above M = 0 (meV a cell)
1.0            -335111.46069  36.97
2.0            -335111.30564  192.02
4.0            -335110.78298  714.67
8.0            -335108.98701  2510.65
16.0           -335103.58024  7917.42

Our DFT code, spin-polarised r²SCAN, polymorph F1-1, seeded moments: parallel (some lines and columns)
Crystal: 40 atoms, lattice volume = 1250.756 Å³
Starting moments: Σ|m| = 40 μB on 40 of 40 sites
SCF iter   1: F=-335110.423293 eV  dr2=2.65e0  M=1.768 μB ∫|m|=1.977 μB
SCF iter   2: F=-335110.956988 eV  dr2=1.53e0  M=1.398 μB ∫|m|=1.644 μB
SCF iter   9: F=-335111.453003 eV  dr2=3.04e-5  M=0.069 μB ∫|m|=0.138 μB
SCF iter  17: F=-335111.453469 eV  dr2=1.10e-10  M=-0.000 μB ∫|m|=0.000 μB
SCF converged after 17 iterations
Magnetization: -0.0000 μB (292.0000 up, 292.0000 down)
Absolute magnetization: 0.0003 μB (∫|ρ↑−ρ↓|, with the PAW one-centre terms)
E sigma→0 (E₀):  -335111.429573 eV

Our DFT code, spin-polarised r²SCAN, polymorph F1-1, seeded moments: opposed 1 (some lines and columns)
Crystal: 40 atoms, lattice volume = 1250.756 Å³
Starting moments: Σ|m| = 40 μB on 40 of 40 sites
SCF iter   1: F=-335110.406852 eV  dr2=2.52e0  M=-0.021 μB ∫|m|=4.660 μB
SCF iter   2: F=-335110.872740 eV  dr2=1.47e0  M=-0.025 μB ∫|m|=4.256 μB
SCF iter   9: F=-335111.449795 eV  dr2=1.10e-5  M=-0.016 μB ∫|m|=0.574 μB
SCF iter  17: F=-335111.453469 eV  dr2=3.59e-10  M=0.000 μB ∫|m|=0.000 μB
SCF converged after 17 iterations
Magnetization: 0.0000 μB (292.0000 up, 292.0000 down)
Absolute magnetization: 0.0002 μB (∫|ρ↑−ρ↓|, with the PAW one-centre terms)
E sigma→0 (E₀):  -335111.429573 eV

Our DFT code, spin-polarised r²SCAN, polymorph F1-1, seeded moments: opposed 2 (some lines and columns)
Crystal: 40 atoms, lattice volume = 1250.756 Å³
Starting moments: Σ|m| = 40 μB on 40 of 40 sites
SCF iter   1: F=-335110.412605 eV  dr2=2.52e0  M=0.023 μB ∫|m|=4.120 μB
SCF iter   2: F=-335110.881762 eV  dr2=1.47e0  M=0.031 μB ∫|m|=3.674 μB
SCF iter   9: F=-335111.451696 eV  dr2=8.76e-6  M=0.012 μB ∫|m|=0.349 μB
SCF iter  17: F=-335111.453469 eV  dr2=7.10e-11  M=-0.000 μB ∫|m|=0.000 μB
SCF converged after 17 iterations
Magnetization: -0.0000 μB (292.0000 up, 292.0000 down)
Absolute magnetization: 0.0002 μB (∫|ρ↑−ρ↓|, with the PAW one-centre terms)
E sigma→0 (E₀):  -335111.429573 eV

Fixed total moments in r²SCAN, polymorph F1-1
M (μB a cell)  E (eV)         above M = 0 (meV a cell)
1.0            -335111.38981  39.77
2.0            -335111.22995  199.62
4.0            -335110.70327  726.30
8.0            -335108.9292   2500.37
16.0           -335103.49376  7935.81
